# The study of self-trapping for S16: KRbAgSn3F9

Its other runs
| Program | Run | Functional | Cutoff or basis | Atoms | k-mesh | Energy (eV) | Levels round the gap (eV) |
| --- | --- | --- | --- | --- | --- | --- | --- |
| VASP | supercell | pbesol | 300 eV | 120 | one point | −562.95119 | 0.248 0.284 2.316 2.577 |
| VASP | supercell | r2scan+rvv10 | 420 eV | 120 | one point | −1409.56191 | 0.759 0.797 3.348 3.559 |
| VASP | supercell distorted for a carrier | pbesol | 300 eV | 120 | one point | −562.60063 | 0.326 0.916 2.298 2.603 |
| VASP | supercell distorted for a carrier | pbesol | 300 eV | 120 | one point | −562.58566 | 0.353 0.925 2.296 2.599 |
| VASP | supercell distorted for a carrier | pbesol | 300 eV | 120 | one point | −562.60643 | 0.347 0.899 2.302 2.599 |
| VASP | supercell distorted for a carrier | pbesol | 300 eV | 120 | one point | −562.34383 | 0.461 1.211 2.294 2.608 |
| VASP | supercell distorted for a carrier | pbesol | 300 eV | 120 | one point | −562.50252 | 0.444 1.041 2.288 2.607 |
| VASP | supercell distorted for a carrier | pbesol | 300 eV | 120 | one point | −562.57368 | 0.352 0.951 2.294 2.615 |
| VASP | supercell distorted for a carrier | pbesol | 300 eV | 120 | one point | −562.57308 | 0.350 0.936 2.294 2.594 |
| VASP | supercell distorted for a carrier | r2scan+rvv10 | 420 eV | 120 | one point | −1408.88326 | 1.006 1.784 3.309 3.582 |
| VASP | supercell distorted for a carrier | r2scan+rvv10 | 420 eV | 120 | one point | −1409.15223 | 0.796 1.578 3.303 3.585 |
| VASP | supercell | pbesol | 300 eV | 120 | one point | −562.95049 | 0.255 0.287 2.318 2.574 |
| VASP | supercell | pbesol | 300 eV | 120 | one point | −562.95124 | 0.269 0.300 2.308 2.580 |
| VASP | supercell distorted for a carrier | pbesol | 300 eV | 120 | one point | −562.74276 | 0.441 0.638 2.354 2.612 |
| VASP | supercell distorted for a carrier | pbesol | 300 eV | 120 | one point | −562.76657 | 0.467 0.584 2.353 2.636 |
| VASP | supercell distorted for a carrier | pbesol | 300 eV | 120 | one point | −562.59550 | 0.544 0.759 2.358 2.596 |
| VASP | supercell distorted for a carrier | pbesol | 300 eV | 120 | one point | −562.65153 | 0.552 0.679 2.360 2.644 |
